# A pull to the peak of the stress for S3: Ba3Ta4Ga13

Its self-consistent runs, the preliminary ones and those for corrections included. Energies and band edges depend on the cutoff and k-points, and different programs and functionals share no zero
| Program | Functional | Cutoff (eV) | Cell | Å³/atom | k-points | Energy (eV) | Pressure (GPa) | Largest force (eV/Å) |
| --- | --- | --- | --- | --- | --- | --- | --- | --- |
| Our DFT code | r2scan+rvv10 | 500 | Ba6Ta8Ga26 | 21.443 | 24 | −213836.16536 | −0.001 | 0.0047 |
| Our DFT code | r2scan+rvv10 | 500 | Ba6Ta8Ga26 | 21.443 | 36 | −213836.18077 | −0.011 | 0.0274 |
| Our DFT code | r2scan+rvv10 | 500 | Ba6Ta8Ga26 | 21.536 | 31 | −213836.14273 | −0.407 | 0.0014 |
| Our DFT code | r2scan+rvv10 | 500 | Ba6Ta8Ga26 | 21.811 | 31 | −213836.11315 | −1.125 | 0.0008 |
| Our DFT code | r2scan+rvv10 | 500 | Ba6Ta8Ga26 | 21.670 | 31 | −213836.12629 | −0.802 | 0.0012 |
| Our DFT code | r2scan+rvv10 | 500 | Ba6Ta8Ga26 | 21.535 | 31 | −213836.12088 | −0.384 | 0.0007 |
| Our DFT code | r2scan+rvv10 | 500 | Ba6Ta8Ga26 | 21.547 | 31 | −213836.14296 | −0.433 | 0.0017 |
| Our DFT code | r2scan+rvv10 | 500 | Ba6Ta8Ga26 | 21.846 | 31 | −213835.66868 | −1.521 | 0.0011 |
| Our DFT code | r2scan+rvv10 | 500 | Ba6Ta8Ga26 | 21.848 | 31 | −213835.67145 | −1.520 | 0.0009 |
| Our DFT code | r2scan+rvv10 | 500 | Ba6Ta8Ga26 | 22.221 | 31 | −213834.45905 | −2.394 | 0.0034 |
| Our DFT code | r2scan+rvv10 | 500 | Ba6Ta8Ga26 | 22.146 | 31 | −213834.46898 | −2.181 | 0.0035 |
| Our DFT code | r2scan+rvv10 | 500 | Ba6Ta8Ga26 | 22.405 | 31 | −213833.23906 | −2.906 | 0.0058 |
| Our DFT code | r2scan+rvv10 | 500 | Ba6Ta8Ga26 | 21.928 | 31 | −213833.44995 | −1.447 | 0.0106 |
| Our DFT code | r2scan+rvv10 | 500 | Ba6Ta8Ga26 | 21.861 | 31 | −213833.45339 | −1.234 | 0.0033 |
| Our DFT code | r2scan+rvv10 | 500 | Ba6Ta8Ga26 | 22.002 | 31 | −213835.11772 | −1.921 | 0.0083 |
| Our DFT code | r2scan+rvv10 | 500 | Ba6Ta8Ga26 | 22.023 | 31 | −213835.11807 | −1.993 | 0.0071 |
| Our DFT code | r2scan+rvv10 | 500 | Ba6Ta8Ga26 | 22.280 | 31 | −213833.79991 | −2.375 | 0.0089 |
| Our DFT code | r2scan+rvv10 | 500 | Ba6Ta8Ga26 | 22.214 | 31 | −213833.80183 | −2.213 | 0.0045 |
| Our DFT code | r2scan+rvv10 | 500 | Ba6Ta8Ga26 | 22.182 | 31 | −213834.13500 | −2.190 | 0.0088 |
| Our DFT code | r2scan+rvv10 | 500 | Ba6Ta8Ga26 | 22.244 | 31 | −213833.47256 | −2.309 | 0.0046 |
| Our DFT code | r2scan+rvv10 | 500 | Ba6Ta8Ga26 | 22.137 | 31 | −213833.50462 | −2.274 | 0.0076 |
| Our DFT code | r2scan+rvv10 | 500 | Ba6Ta8Ga26 | 21.722 | 31 | −213833.62627 | −1.146 | 0.0044 |
| Our DFT code | r2scan+rvv10 | 500 | Ba6Ta8Ga26 | 21.796 | 31 | −213833.64865 | −1.158 | 0.0081 |
| Our DFT code | r2scan+rvv10 | 500 | Ba6Ta8Ga26 | 21.983 | 31 | −213833.65021 | −1.661 | 0.0056 |
| Our DFT code | r2scan+rvv10 | 500 | Ba6Ta8Ga26 | 21.891 | 31 | −213833.65381 | −1.412 | 0.0053 |
